# The insertion of one atom for S1: BaTi4Ge8

Its self-consistent runs, the preliminary ones and those for corrections included. Energies and band edges depend on the cutoff and k-points, and different programs and functionals share no zero
| Program | Functional | Cutoff (eV) | Cell | Å³/atom | k-points | Energy (eV) | Pressure (GPa) | Largest force (eV/Å) |
| --- | --- | --- | --- | --- | --- | --- | --- | --- |
| VASP | r2scan+rvv10 | 600 | Ba2Ti8Ge16Li1 | 18.467 | 16 | −406.17994 | −0.014 | 0.1612 |
| VASP | r2scan+rvv10 (spin) | 600 | Ba2Ti8Ge16Li1 | 18.467 | 16 | −406.17994 | −0.025 | 0.1578 |
| VASP | r2scan+rvv10 (spin) | 600 | Ba2Ti8Ge16Li1 | 18.467 | 16 | −406.17994 | −0.019 | 0.1578 |
| VASP | r2scan+rvv10 | 600 | Ba2Ti8Ge16Li1 | 18.431 | 16 | −406.20698 | −0.002 | 0.0296 |
| VASP | r2scan+rvv10 | 600 | Ba2Ti8Ge16Li1 | 18.445 | 16 | −406.13555 | 0.160 | 0.4159 |
| VASP | r2scan+rvv10 (spin) | 600 | Ba2Ti8Ge16Li1 | 18.445 | 16 | −406.13554 | 0.179 | 0.4170 |
| VASP | r2scan+rvv10 (spin) | 600 | Ba2Ti8Ge16Li1 | 18.445 | 16 | −406.13554 | 0.158 | 0.4169 |
| VASP | r2scan+rvv10 | 600 | Ba2Ti8Ge16Li1 | 18.460 | 16 | −406.20597 | −0.105 | 0.0116 |
| VASP | r2scan+rvv10 | 600 | Ba2Ti8Ge16Li1 | 18.459 | 16 | −406.20697 | 0.043 | 0.0114 |
| VASP | r2scan+rvv10 | 600 | Ba2Ti8Ge16Li1 | 18.459 | 30 | −406.16079 | 0.312 | 0.0691 |
| VASP | r2scan+rvv10 | 600 | Ba2Ti8Ge16 | 18.473 | 12 | −401.97327 | −0.031 | 0.0078 |
| VASP | r2scan+rvv10 | 600 | Ba2Ti8Ge16 | 18.473 | 24 | −401.92428 | −0.013 | 0.0798 |
| VASP | r2scan+rvv10 | 600 | Ba2Ti8Ge16 | 18.453 | 16 | −401.97284 | 0.013 | 0.0331 |
| VASP | r2scan+rvv10 | 600 | Ba2Ti8Ge16 | 18.453 | 30 | −401.92350 | 0.059 | 0.0832 |
| VASP | r2scan+rvv10 | 600 | Ba2Ti8Ge16Li1 | 18.459 | 30 | −406.16077 | 0.311 | 0.0696 |
